# More states and competing phases in DFT: Li20Zr2Ti

DFT here is VASP in r²SCAN+rVV10.

Li10Zr2Ti, as DFT relaxed it:
Cm; a 57.189, b 3.073, c 3.072, α 90.0, β 92.4, γ 90.0
Li 2a 0.729 0.000 0.684
Li 2a 0.538 0.500 0.973
Li 2a 0.615 0.500 0.056
Li 2a 0.653 0.000 0.594
Li 2a 0.844 0.500 0.306
Li 2a 0.807 0.000 0.770
Li 2a 0.501 0.000 0.436
Li 2a 0.768 0.500 0.227
Li 2a 0.576 0.000 0.511
Li 2a 0.691 0.500 0.135
Zr 2a 0.887 0.000 0.844
Zr 2a 0.957 0.000 0.898
Ti 2a 0.922 0.500 0.371
Li has 12 neighbours at 3.01–3.30 Å; Zr has 8 neighbours at 2.96–3.07 Å; Ti has 12 neighbours at 2.96–3.07 Å.

The relaxation of Li10Zr2Ti on the coarser k-mesh, printed by the script:
step   energy/eV  volume/Å³  force/(eV/Å)  pressure/GPa  cycles
   1  -103.66276    264.637        0.1878         0.096      30
   2  -103.66881    269.953        0.1845        -0.316      18
   3   -103.6797     269.84        0.0364        -0.166      18
   4  -103.68106    269.725        0.0348        -0.051      18
   5   -103.6818     269.61        0.0194        -0.094      16
   6  -103.68059    269.865         0.028        -0.196      16
   7  -103.68191    269.798        0.0217        -0.146      17
   8  -103.68208    269.666          0.03        -0.079      15
   9  -103.68227    269.716        0.0201        -0.117      18
  10     -103.68    269.792        0.0452        -0.075      18
  11  -103.68223    269.928        0.0277        -0.125      19
  12  -103.68227    269.751        0.0163        -0.127      18

VASP's OSZICAR for Li10Zr2Ti, on the final 11×11×2 k-mesh:
       N       E                     dE             d eps       ncg     rms          rms(c)
DAV:   1    -0.292301260790E+03   -0.29230E+03   -0.13091E+03 23700   0.629E+01    0.347E+01
DAV:   2    -0.316962041251E+03   -0.24661E+02   -0.25882E+03 27585   0.681E+01    0.349E+01
DAV:   3    -0.163926821456E+03    0.15304E+03   -0.12887E+03 27270   0.511E+01    0.414E+01
DAV:   4    -0.124404506498E+03    0.39522E+02   -0.15455E+02 24555   0.594E+01    0.176E+01
DAV:   5    -0.113299585755E+03    0.11105E+02   -0.14736E+01 23595   0.921E+00    0.127E+01
DAV:   6    -0.120349524896E+03   -0.70499E+01   -0.13945E+02 23370   0.122E+01    0.185E+01
DAV:   7    -0.122603797998E+03   -0.22543E+01   -0.18275E+02 24360   0.183E+01    0.191E+01
DAV:   8    -0.106424998479E+03    0.16179E+02   -0.52379E+01 22230   0.131E+01    0.840E+00
DAV:   9    -0.104839394949E+03    0.15856E+01   -0.12532E+01 21795   0.495E+00    0.598E+00
DAV:  10    -0.109257020719E+03   -0.44176E+01   -0.23989E+01 20670   0.491E+00    0.931E+00
DAV:  11    -0.103883570507E+03    0.53735E+01   -0.47966E+01 22455   0.458E+00    0.525E+00
DAV:  12    -0.104787167506E+03   -0.90360E+00   -0.96407E+00 21165   0.422E+00    0.381E+00
DAV:  13    -0.104959161803E+03   -0.17199E+00   -0.20420E-01 19140   0.160E+00    0.450E+00
DAV:  14    -0.103851681076E+03    0.11075E+01   -0.50233E+00 23010   0.168E+00    0.254E+00
DAV:  15    -0.103948325258E+03   -0.96644E-01   -0.47547E+00 21630   0.195E+00    0.232E+00
DAV:  16    -0.103729708542E+03    0.21862E+00   -0.14575E+00 19260   0.158E+00    0.160E+00
DAV:  17    -0.103716167407E+03    0.13541E-01   -0.19028E-02 17400   0.556E-01    0.160E+00
DAV:  18    -0.103718638835E+03   -0.24714E-02   -0.12178E-03 23745   0.156E-01    0.165E+00
DAV:  19    -0.103719756657E+03   -0.11178E-02   -0.52720E-02 22515   0.397E-01    0.111E+00
DAV:  20    -0.103700413845E+03    0.19343E-01   -0.10516E-01 22890   0.395E-01    0.714E-01
DAV:  21    -0.103694502414E+03    0.59114E-02   -0.87866E-03 20490   0.270E-01    0.504E-01
DAV:  22    -0.103692292499E+03    0.22099E-02   -0.16032E-02 25725   0.279E-01    0.605E-01
DAV:  23    -0.103691620779E+03    0.67172E-03   -0.33192E-03 20250   0.198E-01    0.335E-01
DAV:  24    -0.103691027161E+03    0.59362E-03   -0.26051E-03 22545   0.133E-01    0.185E-01
DAV:  25    -0.103690560927E+03    0.46623E-03   -0.34449E-03 23685   0.951E-02    0.268E-02
DAV:  26    -0.103690464197E+03    0.96730E-04   -0.14835E-04 19680   0.470E-02    0.258E-02
DAV:  27    -0.103690505436E+03   -0.41239E-04   -0.64997E-05 19020   0.305E-02    0.278E-02
DAV:  28    -0.103690502796E+03    0.26399E-05   -0.23283E-05 13755   0.194E-02
   1 F= -.10369050E+03 E0= -.10367127E+03  d E =-.384606E-01

Li14Zr2Ti, as DFT relaxed it:
P1; a 3.106, b 3.106, c 42.369, α 91.8, β 90.3, γ 120.0
Li 0.227 0.981 0.957
Li 0.786 0.074 0.597
Li 0.760 0.994 0.482
Li 0.066 0.617 0.423
Li 0.652 0.842 0.248
Li 0.973 0.473 0.189
Li 0.264 0.061 0.073
Li 0.916 0.352 0.015
Li 0.547 0.601 0.897
Li 0.442 0.364 0.539
Li 0.464 0.445 0.657
Li 0.363 0.236 0.365
Li 0.007 0.530 0.307
Li 0.616 0.764 0.131
Zr 0.860 0.228 0.833
Zr 0.818 0.159 0.721
Ti 0.506 0.527 0.777
Li has 12 neighbours at 3.00–3.26 Å; Zr has 9 neighbours at 2.97–3.11 Å; Ti has 12 neighbours at 2.97–3.11 Å.

The relaxation of Li14Zr2Ti on the coarser k-mesh, printed by the script:
step   energy/eV  volume/Å³  force/(eV/Å)  pressure/GPa  cycles
   1   -119.6776    349.369        0.2031         0.092      97
   2  -119.68568    356.402        0.2004        -0.302      17
   3  -119.70461    355.827        0.0336        -0.166      16
   4  -119.70575    354.364        0.0292        -0.112      16
   5  -119.70507    354.605         0.022        -0.146      17
   6  -119.70625    355.639        0.0226        -0.185      17
   7  -119.68871    355.639        0.0218        -0.198      20
   8  -119.68385    348.571        0.0182         0.211      14
   9  -119.69043    354.713        0.0178        -0.153      18
  10  -119.68919    353.056        0.0281        -0.084      15
  11  -119.69103    353.259        0.0161        -0.088      15
  12   -119.6898    353.607        0.0311          -0.1      15
  13  -119.69096    354.148        0.0198        -0.131      18
  14  -119.69156    353.835        0.0144        -0.122      17
  15  -119.68937    353.796         0.024        -0.123      17
  16  -119.69043    353.979        0.0158        -0.123      17
  17  -119.69124    353.594        0.0164        -0.111      17
  18  -119.69118    353.411        0.0163        -0.104      17
  19  -119.69145    353.737        0.0158        -0.112      17
  20  -119.69038      354.2        0.0277        -0.137      16
  21  -119.69148    353.816        0.0158        -0.116      17

VASP's OSZICAR for Li14Zr2Ti, on the final 12×12×1 k-mesh:
       N       E                     dE             d eps       ncg     rms          rms(c)
DAV:   1    -0.253379757861E+03   -0.25338E+03   -0.61419E+02 19440   0.388E+01    0.514E+01
DAV:   2    -0.242995628972E+03    0.10384E+02   -0.17618E+03 21150   0.177E+02    0.393E+01
DAV:   3    -0.136831314372E+03    0.10616E+03   -0.33775E+02 18645   0.282E+01    0.220E+01
DAV:   4    -0.134561618200E+03    0.22697E+01   -0.20274E+02 18675   0.287E+01    0.144E+01
DAV:   5    -0.118760820485E+03    0.15801E+02   -0.83275E+01 18045   0.226E+01    0.878E+00
DAV:   6    -0.124069929820E+03   -0.53091E+01   -0.37545E+01 19605   0.257E+01    0.121E+01
DAV:   7    -0.120757843354E+03    0.33121E+01   -0.59630E+00 18915   0.675E+00    0.678E+00
DAV:   8    -0.119862550811E+03    0.89529E+00   -0.53905E+00 18555   0.981E+00    0.229E+00
DAV:   9    -0.119970155126E+03   -0.10760E+00   -0.23635E+00 18750   0.480E+00    0.224E+00
DAV:  10    -0.119839228483E+03    0.13093E+00   -0.24871E+00 18555   0.489E+00    0.195E+00
DAV:  11    -0.119787522205E+03    0.51706E-01   -0.77943E-01 18330   0.387E+00    0.122E+00
DAV:  12    -0.119782297144E+03    0.52251E-02   -0.38565E-02 18045   0.648E-01    0.879E-01
DAV:  13    -0.119760612401E+03    0.21685E-01   -0.76732E-02 17940   0.111E+00    0.192E-01
DAV:  14    -0.119759117934E+03    0.14945E-02   -0.20447E-02 18540   0.226E-01    0.793E-02
DAV:  15    -0.119759184077E+03   -0.66144E-04   -0.23247E-03 17220   0.169E-01    0.115E-01
DAV:  16    -0.119758823098E+03    0.36098E-03   -0.23914E-04 20070   0.778E-02    0.583E-02
DAV:  17    -0.119758668310E+03    0.15479E-03   -0.48108E-05 18645   0.292E-02    0.395E-02
DAV:  18    -0.119758615089E+03    0.53222E-04   -0.18212E-04 18510   0.397E-02    0.116E-02
DAV:  19    -0.119758610410E+03    0.46787E-05   -0.23714E-05 10635   0.120E-02
   1 F= -.11975861E+03 E0= -.11973771E+03  d E =-.417931E-01

LiZr3, as DFT relaxed it:
P1; a 3.218, b 3.219, c 40.948, α 90.0, β 90.0, γ 60.0
Li 0.655 0.112 0.974
Li 0.332 0.787 0.913
Li 0.997 0.458 0.033
Li 0.666 0.132 0.094
Zr 0.336 0.791 0.788
Zr 0.669 0.124 0.849
Zr 0.335 0.792 0.535
Zr 0.670 0.126 0.724
Zr 0.336 0.792 0.661
Zr 0.670 0.127 0.598
Zr 0.333 0.796 0.282
Zr 0.669 0.128 0.472
Zr 0.334 0.794 0.408
Zr 0.668 0.129 0.346
Zr 0.666 0.131 0.219
Zr 0.333 0.798 0.158
Li has 12 neighbours at 3.04–3.23 Å; Zr has 12 neighbours at 3.11–3.23 Å.

The relaxation of LiZr3 on the coarser k-mesh, printed by the script:
step   energy/eV  volume/Å³  force/(eV/Å)  pressure/GPa  cycles
   1  -307.54661    363.602        0.1074          0.55      22
   2  -307.54924     370.92        0.0922        -0.522      16
   3  -307.55943    367.462        0.0221        -0.051      19
   4  -307.55942    367.462        0.0221        -0.055      20
   5  -307.53498     360.16        0.0273         1.065      17
   6  -307.55935    367.346        0.0236        -0.068      17
   7   -307.5596    367.506        0.0123        -0.074      17

VASP's OSZICAR for LiZr3, on the final 12×12×1 k-mesh:
       N       E                     dE             d eps       ncg     rms          rms(c)
DAV:   1    -0.374559910737E+03   -0.37456E+03   -0.15287E+02 23850   0.412E+01    0.276E+01
DAV:   2    -0.492399321760E+03   -0.11784E+03   -0.17816E+03 25170   0.381E+01    0.377E+01
DAV:   3    -0.313959704412E+03    0.17844E+03   -0.35457E+02 22470   0.421E+01    0.155E+01
DAV:   4    -0.307295118869E+03    0.66646E+01   -0.52413E+01 21660   0.147E+01    0.758E+00
DAV:   5    -0.307492082989E+03   -0.19696E+00   -0.29756E+01 22335   0.987E+00    0.386E+00
DAV:   6    -0.307641289623E+03   -0.14921E+00   -0.58606E+00 20100   0.645E+00    0.263E+00
DAV:   7    -0.307623248898E+03    0.18041E-01   -0.18746E+00 24270   0.377E+00    0.169E+00
DAV:   8    -0.307622445674E+03    0.80322E-03   -0.61570E-01 21525   0.275E+00    0.122E+00
DAV:   9    -0.307562072418E+03    0.60373E-01   -0.27204E-01 20595   0.191E+00    0.608E-01
DAV:  10    -0.307566918404E+03   -0.48460E-02   -0.87675E-02 23310   0.109E+00    0.421E-01
DAV:  11    -0.307565515778E+03    0.14026E-02   -0.44828E-02 21855   0.730E-01    0.272E-01
DAV:  12    -0.307568372179E+03   -0.28564E-02   -0.25498E-02 22860   0.480E-01    0.246E-01
DAV:  13    -0.307567103894E+03    0.12683E-02   -0.11734E-02 20610   0.349E-01    0.186E-01
DAV:  14    -0.307565355461E+03    0.17484E-02   -0.72191E-03 21645   0.264E-01    0.792E-02
DAV:  15    -0.307565289154E+03    0.66307E-04   -0.11081E-03 21990   0.116E-01    0.404E-02
DAV:  16    -0.307565313755E+03   -0.24601E-04   -0.32129E-04 19965   0.609E-02    0.231E-02
DAV:  17    -0.307565313314E+03    0.44066E-06   -0.88507E-05 22800   0.421E-02    0.152E-02
DAV:  18    -0.307565299858E+03    0.13456E-04   -0.38050E-05 16605   0.247E-02    0.692E-03
DAV:  19    -0.307565292834E+03    0.70247E-05   -0.12606E-05 11805   0.130E-02    0.429E-03
DAV:  20    -0.307565289565E+03    0.32682E-05   -0.31572E-06 11505   0.975E-03
   1 F= -.30756529E+03 E0= -.30753683E+03  d E =-.569260E-01

Zr2Ti, as DFT relaxed it:
Ibam; a 5.541, b 7.825, c 5.888, α 90.0, β 90.0, γ 90.0
Zr 8j 0.890 0.178 0.500
Ti 4b 0.500 0.000 0.750
Zr has 11 neighbours at 2.96–3.51 Å; Ti has 10 neighbours at 2.94–2.98 Å.

The relaxation of Zr2Ti on the coarser k-mesh, printed by the script:
step   energy/eV  volume/Å³  force/(eV/Å)  pressure/GPa  cycles
   1   -127.1644    128.032        0.1102        -0.365      12
   2  -127.16851    127.637        0.0097         -0.02      11

VASP's OSZICAR for Zr2Ti, on the final 7×7×7 k-mesh:
       N       E                     dE             d eps       ncg     rms          rms(c)
DAV:   1    -0.128432389881E+03   -0.12843E+03   -0.80638E+00 11392   0.288E+01    0.724E+00
DAV:   2    -0.130937263247E+03   -0.25049E+01   -0.16334E+01 12264   0.316E+01    0.168E+01
DAV:   3    -0.126793117544E+03    0.41441E+01   -0.16962E+01 12784   0.325E+01    0.239E+00
DAV:   4    -0.127177112035E+03   -0.38399E+00   -0.10629E+00 11336   0.455E+00    0.982E-01
DAV:   5    -0.127190674826E+03   -0.13563E-01   -0.10657E-01 12936   0.198E+00    0.104E+00
DAV:   6    -0.127172795290E+03    0.17880E-01   -0.63008E-02 12264   0.268E+00    0.214E-01
DAV:   7    -0.127174114727E+03   -0.13194E-02   -0.73348E-03 12184   0.593E-01    0.159E-01
DAV:   8    -0.127173725722E+03    0.38900E-03   -0.25130E-03 12184   0.443E-01    0.680E-02
DAV:   9    -0.127173547586E+03    0.17814E-03   -0.60462E-04 12168   0.222E-01    0.536E-02
DAV:  10    -0.127173495862E+03    0.51724E-04   -0.11279E-04 12776   0.786E-02    0.231E-02
DAV:  11    -0.127173489407E+03    0.64551E-05   -0.46904E-05 11736   0.652E-02    0.550E-03
DAV:  12    -0.127173489831E+03   -0.42414E-06   -0.23139E-06  7056   0.229E-02
   1 F= -.12717349E+03 E0= -.12716139E+03  d E =-.241990E-01

Further known sources of error: the mesh of k-points or wave vectors.
